# HSE06 under pressure for F3-1: KH2Pb2AuO4

Its self-consistent runs, the preliminary ones and those for corrections included. Energies and band edges depend on the cutoff and k-points, and different programs and functionals share no zero. A gap that is reported also takes in k-points off these meshes
| Program | Functional | Cutoff (eV) | Cell | Å³/atom | k-points | Energy (eV) | Band edges on its mesh (eV) | Pressure (GPa) | Largest force (eV/Å) |
| --- | --- | --- | --- | --- | --- | --- | --- | --- | --- |
| Our DFT code | r2scan+rvv10 | 500 | K4Pb8Au4O16H8 | 15.988 | 25 | −163371.54164 | 7.0364 9.3614 | −0.098 | 0.0012 |
| Our DFT code | r2scan+rvv10 | 500 | K4Pb8Au4O16H8 | 16.149 | 25 | −163371.53449 | 6.8989 9.2506 | −0.321 | 0.0019 |
| Our DFT code | r2scan+rvv10 | 500 | K4Pb8Au4O16H8 | 16.149 | 25 | −163371.53231 | 6.9069 9.2642 | −0.335 | 0.0027 |
| Our DFT code | r2scan+rvv10 | 500 | K4Pb8Au4O16H8 | 16.149 | 25 | −163371.52280 | 6.8888 9.2606 | −0.376 | 0.0009 |
| Our DFT code | r2scan+rvv10 | 500 | K4Pb8Au4O16H8 | 15.988 | 25 | −163371.53560 | 7.0313 9.3526 | −0.076 | 0.0017 |
| Our DFT code | r2scan+rvv10 | 500 | K4Pb8Au4O16H8 | 15.671 | 25 | −163371.52561 | 7.3145 9.5745 | 0.399 | 0.0012 |
| Our DFT code | r2scan+rvv10 | 500 | K4Pb8Au4O16H8 | 16.311 | 25 | −163371.52051 | 6.7679 9.1490 | −0.541 | 0.0012 |
| Our DFT code | r2scan+rvv10 | 500 | K4Pb8Au4O16H8 | 15.671 | 25 | −163371.52540 | 7.3143 9.5744 | 0.394 | 0.0011 |
| Our DFT code | r2scan+rvv10 | 500 | K4Pb8Au4O16H8 | 16.311 | 25 | −163371.52074 | 6.7682 9.1486 | −0.537 | 0.0014 |
| Our DFT code | hse06 | 500 | K4Pb8Au4O16H8 | 15.988 | 5 | −163245.03179 | 6.5584 9.5343 |  |  |
| Our DFT code | r2scan+rvv10 | 500 | K4Pb8Au4O16H8 | 15.671 | 8 | −163371.52567 | 7.2043 9.5744 |  |  |
| Our DFT code | r2scan+rvv10 | 500 | K4Pb8Au4O16H8 | 15.988 | 8 | −163371.54190 | 6.9317 9.3624 |  |  |
| Our DFT code | r2scan+rvv10 | 500 | K4Pb8Au4O16H8 | 16.311 | 8 | −163371.52097 | 6.6686 9.1558 |  |  |
| Our DFT code | hse06 | 500 | K4Pb8Au4O16H8 | 15.671 | 5 | −163244.85483 | 6.8471 9.7607 |  |  |
| Our DFT code | hse06 | 500 | K4Pb8Au4O16H8 | 15.988 | 5 | −163245.04998 | 6.5657 9.5569 |  |  |
| Our DFT code | hse06 | 500 | K4Pb8Au4O16H8 | 16.311 | 5 | −163245.20557 | 6.2960 9.3589 |  |  |
